# A search for the first reaction for S4: NaZn2AsSe

Its self-consistent runs, the preliminary ones and those for corrections included. Energies and band edges depend on the cutoff and k-points, and different programs and functionals share no zero
| Program | Functional | Cutoff (eV) | Cell | Å³/atom | k-points | Energy (eV) | Pressure (GPa) | Largest force (eV/Å) |
| --- | --- | --- | --- | --- | --- | --- | --- | --- |
| VASP | r2scan+rvv10 (spin) | 500 | Zn1Se1 | 22.706 | 10 | −24.29481 |  | 0.0000 |
| VASP | r2scan+rvv10 | 600 | Zn1Se1 | 22.578 | 8 | −24.25036 | −0.082 | 0.0000 |
| VASP | r2scan+rvv10 | 600 | Zn1Se1 | 22.578 | 22 | −24.31067 | −0.238 | 0.0000 |
| VASP | r2scan+rvv10 (spin) | 500 | Na1Zn4As3 | 20.138 | 8 | −82.87918 |  | 0.1305 |
| VASP | r2scan+rvv10 | 600 | Na1Zn4As3 | 19.825 | 8 | −82.88875 | −0.038 | 0.0118 |
| VASP | r2scan+rvv10 | 600 | Na1Zn4As3 | 19.825 | 28 | −82.90864 | 0.006 | 0.0146 |
| VASP | r2scan+rvv10 | 600 | Na1Zn4As3 | 19.825 | 20 | −82.89193 | 0.011 | 0.0151 |
| VASP | r2scan+rvv10 (spin) | 500 | Na16Zn12Se20 | 22.815 | 4 | −488.94124 |  | 0.1172 |
| VASP | r2scan+rvv10 | 600 | Na16Zn12Se20 | 22.121 | 3 | −488.89420 | 0.017 | 0.0165 |
| VASP | r2scan+rvv10 | 600 | Na16Zn12Se20 | 22.121 | 11 | −489.11726 | 0.032 | 0.0215 |
| VASP | r2scan+rvv10 (spin) | 500 | Ga1As1 | 22.824 | 10 | −26.09671 |  | 0.0000 |
| VASP | r2scan+rvv10 | 600 | Ga1As1 | 22.539 | 10 | −26.10162 | 0.023 | 0.0000 |
| VASP | r2scan+rvv10 | 600 | Ga1As1 | 22.539 | 22 | −26.15671 | −0.067 | 0.0000 |
| VASP | r2scan+rvv10 (spin) | 500 | Ga2As2 | 22.819 | 10 | −52.19203 |  | 0.0475 |
| VASP | r2scan+rvv10 | 600 | Ga2As2 | 22.532 | 10 | −52.20165 | −0.036 | 0.0053 |
| VASP | r2scan+rvv10 | 600 | Ga2As2 | 22.532 | 30 | −52.26411 | −0.039 | 0.0019 |
| VASP | r2scan+rvv10 (spin) | 500 | Ga8As8 | 21.123 | 4 | −206.73800 |  | 0.0696 |
| VASP | r2scan+rvv10 | 600 | Ga8As8 | 20.808 | 4 | −206.79068 | −0.033 | 0.0114 |
| VASP | r2scan+rvv10 | 600 | Ga8As8 | 20.808 | 15 | −206.88323 | −0.048 | 0.0315 |
| VASP | r2scan+rvv10 (spin) | 500 | Na12Zn2Se8 | 24.372 | 4 | −196.17666 |  | 0.0349 |
| VASP | r2scan+rvv10 | 600 | Na12Zn2Se8 | 23.707 | 4 | −196.21555 | 0.022 | 0.0050 |
| VASP | r2scan+rvv10 | 600 | Na12Zn2Se8 | 23.707 | 12 | −196.24381 | 0.072 | 0.0061 |
| VASP | r2scan+rvv10 (spin) | 500 | In2P6 | 20.422 | 8 | −98.84855 |  | 0.1551 |
| VASP | r2scan+rvv10 | 600 | In2P6 | 20.115 | 12 | −98.85451 | 0.005 | 0.0146 |
| VASP | r2scan+rvv10 | 600 | In2P6 | 20.115 | 43 | −98.89200 | −0.147 | 0.0303 |
| VASP | r2scan+rvv10 (spin) | 500 | In1P1 | 25.702 | 10 | −31.77505 |  | 0.0000 |
| VASP | r2scan+rvv10 | 600 | In1P1 | 25.498 | 10 | −31.77584 | −0.017 | 0.0000 |
| VASP | r2scan+rvv10 | 600 | In1P1 | 25.498 | 20 | −31.80353 | −0.022 | 0.0000 |
| VASP | r2scan+rvv10 (spin) | 500 | In2P2 | 25.713 | 10 | −63.55590 |  | 0.0215 |
| VASP | r2scan+rvv10 | 600 | In2P2 | 25.526 | 8 | −63.48543 | −0.017 | 0.0019 |
| VASP | r2scan+rvv10 | 600 | In2P2 | 25.526 | 24 | −63.59063 | −0.103 | 0.0181 |
| VASP | r2scan+rvv10 (spin) | 500 | In1P1 | 20.687 | 10 | −31.31084 |  | 0.0000 |
| VASP | r2scan+rvv10 | 600 | In1P1 | 20.554 | 22 | −31.34427 | −0.024 | 0.0000 |
| VASP | r2scan+rvv10 | 600 | In1P1 | 20.554 | 104 | −31.33433 | −0.075 | 0.0000 |
| VASP | r2scan+rvv10 (spin) | 500 | In1As1 | 28.496 | 10 | −37.21568 |  | 0.0000 |
| VASP | r2scan+rvv10 | 600 | In1As1 | 28.148 | 20 | −37.25496 | −0.016 | 0.0000 |
| VASP | r2scan+rvv10 | 600 | In1As1 | 28.148 | 20 | −37.25496 | −0.032 | 0.0000 |
| VASP | r2scan+rvv10 (spin) | 500 | Zn24P16 | 18.228 | 4 | −355.89036 |  | 0.0676 |
| VASP | r2scan+rvv10 | 600 | Zn24P16 | 18.140 | 4 | −355.90752 | −0.100 | 0.0133 |
| VASP | r2scan+rvv10 | 600 | Zn24P16 | 18.140 | 10 | −355.90997 | −0.140 | 0.0160 |
| VASP | r2scan+rvv10 | 600 | Zn24P16 | 18.140 | 9 | −355.95504 | −0.332 | 0.0177 |
| VASP | r2scan+rvv10 (spin) | 500 | Na1Zn4P3 | 18.308 | 8 | −66.85728 |  | 0.1741 |
| VASP | r2scan+rvv10 | 600 | Na1Zn4P3 | 18.119 | 8 | −66.86388 | −0.039 | 0.0303 |
| VASP | r2scan+rvv10 | 600 | Na1Zn4P3 | 18.119 | 28 | −66.87637 | 0.107 | 0.0343 |
| VASP | r2scan+rvv10 | 600 | Na1Zn4P3 | 18.119 | 21 | −66.87704 | 0.110 | 0.0340 |
| VASP | r2scan+rvv10 (spin) | 500 | Na8Zn8Se12 | 23.282 | 6 | −292.89008 |  | 0.0422 |
| VASP | r2scan+rvv10 | 600 | Na8Zn8Se12 | 22.770 | 4 | −292.90441 | 0.014 | 0.0122 |
| VASP | r2scan+rvv10 | 600 | Na8Zn8Se12 | 22.770 | 14 | −292.93513 | 0.047 | 0.0120 |
| VASP | r2scan+rvv10 (spin) | 500 | Na2Zn2As2 | 20.023 | 12 | −55.33069 |  | 0.0249 |
| VASP | r2scan+rvv10 | 600 | Na2Zn2As2 | 19.779 | 12 | −55.33343 | −0.006 | 0.0091 |
| VASP | r2scan+rvv10 | 600 | Na2Zn2As2 | 19.779 | 39 | −55.38113 | 0.061 | 0.0137 |
| VASP | r2scan+rvv10 | 600 | Na2Zn2As2 | 19.779 | 24 | −55.38349 | 0.058 | 0.0148 |
